# A search under pressure: RbCu2BO3

DFT here is VASP in r²SCAN+rVV10.

P1 at 10 GPa, as DFT relaxed it:
C2/m; a 10.085, b 5.332, c 6.199, α 90.0, β 101.9, γ 90.0
Rb 4i 0.852 0.000 0.065
Cu 4f 0.750 0.250 0.500
Cu 4h 0.000 0.252 0.500
B 4i 0.554 0.000 0.155
O 4i 0.908 0.500 0.065
O 8j 0.902 0.729 0.719
Rb has 7 O at 2.58–2.94 Å; Cu has 2 O at 1.83–1.84 Å; B has 4 O at 1.46–1.49 Å.

VASP's OSZICAR for P1 at 10 GPa, and the stress from its OUTCAR, to which the script adds a correction for the finite basis (the Pulay stress):
       N       E                     dE             d eps       ncg     rms          rms(c)
DAV:   1    -0.144063520496E+03   -0.14406E+03   -0.27432E+00  6920   0.244E+01    0.118E+01
DAV:   2    -0.143963802527E+03    0.99718E-01   -0.17015E+00  5496   0.261E+01    0.667E+00
DAV:   3    -0.143928379768E+03    0.35423E-01   -0.88923E-01  6424   0.210E+01    0.407E+00
DAV:   4    -0.143907034796E+03    0.21345E-01   -0.27514E-01  7216   0.936E+00    0.246E+00
DAV:   5    -0.143912455391E+03   -0.54206E-02   -0.81935E-02  7760   0.216E+00    0.252E+00
DAV:   6    -0.143912563453E+03   -0.10806E-03   -0.98155E-03  8504   0.595E-01    0.292E+00
DAV:   7    -0.143910792771E+03    0.17707E-02   -0.31792E-03  7824   0.501E-01    0.695E+00
DAV:   8    -0.143910739814E+03    0.52957E-04   -0.56830E-03  7552   0.644E-01    0.331E-01
DAV:   9    -0.143910637861E+03    0.10195E-03   -0.11136E-03  8384   0.365E-01    0.623E-01
DAV:  10    -0.143910648102E+03   -0.10241E-04   -0.13008E-04  6584   0.726E-02    0.602E-01
DAV:  11    -0.143910627382E+03    0.20721E-04   -0.72358E-05  8672   0.760E-02    0.475E-02
DAV:  12    -0.143910630908E+03   -0.35265E-05   -0.67673E-05  8512   0.679E-02    0.412E-01
DAV:  13    -0.143910625306E+03    0.56017E-05   -0.11461E-05  4616   0.428E-02    0.141E-01
DAV:  14    -0.143910623624E+03    0.16824E-05   -0.76334E-06  3544   0.213E-02
   1 F= -.14391062E+03 E0= -.14391062E+03  d E =-.544612E-32
  in kB      94.50178    94.84346    93.11450    -0.00000    -0.00000    -0.15521
  external pressure =       94.15 kB  Pullay stress =        0.00 kB

P2 at 10 GPa, as DFT relaxed it:
C2/m; a 10.085, b 5.326, c 7.137, α 90.0, β 121.7, γ 90.0
Rb 4i 0.180 0.500 0.565
Cu 4g 0.000 0.246 0.000
Cu 4e 0.750 0.250 0.000
B 4i 0.024 0.000 0.655
O 4i 0.124 0.000 0.564
O 8j 0.957 0.771 0.220
Rb has 7 O at 2.58–2.93 Å; Cu has 2 O at 1.83–1.84 Å; B has 4 O at 1.47–1.49 Å.

VASP's OSZICAR for P2 at 10 GPa, and the stress from its OUTCAR, to which the script adds a correction for the finite basis (the Pulay stress):
       N       E                     dE             d eps       ncg     rms          rms(c)
DAV:   1     0.134720561001E+04    0.13472E+04   -0.57278E+04  7250   0.179E+03
DAV:   2     0.367599739502E+01   -0.13435E+04   -0.12439E+04  9343   0.728E+02
DAV:   3    -0.183856996062E+03   -0.18753E+03   -0.18202E+03 11756   0.264E+02
DAV:   4    -0.194236019887E+03   -0.10379E+02   -0.10237E+02 11660   0.661E+01
DAV:   5    -0.195004831408E+03   -0.76881E+00   -0.76635E+00 12924   0.161E+01
DAV:   6    -0.195145233948E+03   -0.14040E+00   -0.14029E+00 13652   0.395E+00    0.981E+01
DAV:   7    -0.152850157100E+03    0.42295E+02   -0.22716E+01 10164   0.371E+01    0.320E+01
DAV:   8    -0.149679885151E+03    0.31703E+01   -0.24534E+00 12844   0.125E+01    0.334E+01
DAV:   9    -0.145513373873E+03    0.41665E+01   -0.46471E+00 13156   0.225E+01    0.290E+01
DAV:  10    -0.143914692514E+03    0.15987E+01   -0.51323E+00 13516   0.214E+01    0.165E+01
DAV:  11    -0.143978060855E+03   -0.63368E-01   -0.31905E+00  9980   0.191E+01    0.104E+01
DAV:  12    -0.144037060781E+03   -0.59000E-01   -0.61345E-01 13260   0.834E+00    0.130E+01
DAV:  13    -0.143911076033E+03    0.12598E+00   -0.47696E-01 10124   0.801E+00    0.106E+01
DAV:  14    -0.143896747079E+03    0.14329E-01   -0.16981E-01 11444   0.382E+00    0.955E+00
DAV:  15    -0.143894096264E+03    0.26508E-02   -0.49867E-02 11372   0.204E+00    0.724E+00
DAV:  16    -0.143890734607E+03    0.33617E-02   -0.80897E-02 12604   0.315E+00    0.175E+00
DAV:  17    -0.143886710179E+03    0.40244E-02   -0.35346E-02 12212   0.169E+00    0.164E+00
DAV:  18    -0.143886671804E+03    0.38374E-04   -0.25447E-03  8924   0.452E-01    0.162E+00
DAV:  19    -0.143886430609E+03    0.24120E-03   -0.16983E-03 11620   0.379E-01    0.165E+00
DAV:  20    -0.143886770251E+03   -0.33964E-03   -0.30642E-03 13484   0.719E-01    0.110E+00
DAV:  21    -0.143886577189E+03    0.19306E-03   -0.11875E-03 12532   0.367E-01    0.105E+00
DAV:  22    -0.143886623601E+03   -0.46412E-04   -0.16777E-03 13444   0.473E-01    0.253E-01
DAV:  23    -0.143886559778E+03    0.63822E-04   -0.46394E-04 10412   0.254E-01    0.375E-01
DAV:  24    -0.143886483379E+03    0.76400E-04   -0.19813E-04 12948   0.112E-01    0.179E-01
DAV:  25    -0.143886448104E+03    0.35275E-04   -0.14303E-04 13132   0.109E-01    0.700E-02
DAV:  26    -0.143886443382E+03    0.47218E-05   -0.36699E-05  9948   0.453E-02    0.750E-02
DAV:  27    -0.143886441410E+03    0.19720E-05   -0.10787E-05  5996   0.499E-02
   1 F= -.14388644E+03 E0= -.14388644E+03  d E =-.163299E-23
  in kB      93.11839    93.29581    92.23984    -0.00000     0.00000     0.00795
  external pressure =       92.88 kB  Pullay stress =        0.00 kB

P3 at 10 GPa, as DFT relaxed it:
P-1; a 5.264, b 5.414, c 6.230, α 82.8, β 76.9, γ 66.7
Rb 2i 0.788 0.370 0.069
Cu 2i 0.547 0.740 0.499
Cu 2i 0.969 0.241 0.520
B 2i 0.390 0.011 0.156
O 2i 0.260 0.255 0.287
O 2i 0.340 0.781 0.282
O 2i 0.308 0.065 0.936
Rb has 8 O at 2.58–3.07 Å; Cu has 2 O at 1.84–1.88 Å; B has 4 O at 1.47–1.49 Å.

VASP's OSZICAR for P3 at 10 GPa, and the stress from its OUTCAR, to which the script adds a correction for the finite basis (the Pulay stress):
       N       E                     dE             d eps       ncg     rms          rms(c)
DAV:   1    -0.143435801996E+03   -0.14344E+03   -0.27154E+00 10428   0.225E+01    0.125E+01
DAV:   2    -0.143353832668E+03    0.81969E-01   -0.15990E+00  8676   0.250E+01    0.758E+00
DAV:   3    -0.143347275354E+03    0.65573E-02   -0.11310E+00 10420   0.228E+01    0.460E+00
DAV:   4    -0.143301587308E+03    0.45688E-01   -0.33700E-01 10068   0.112E+01    0.155E+00
DAV:   5    -0.143306558730E+03   -0.49714E-02   -0.10057E-01 11436   0.270E+00    0.220E+00
DAV:   6    -0.143306467341E+03    0.91390E-04   -0.20681E-02 13348   0.136E+00    0.853E-01
DAV:   7    -0.143306487763E+03   -0.20423E-04   -0.22548E-03 11028   0.493E-01    0.229E-01
DAV:   8    -0.143306375358E+03    0.11241E-03   -0.68358E-04 13012   0.224E-01    0.781E-01
DAV:   9    -0.143306383277E+03   -0.79190E-05   -0.37998E-04 13300   0.209E-01    0.258E-01
DAV:  10    -0.143306390907E+03   -0.76299E-05   -0.18489E-04 12380   0.221E-01    0.410E-01
DAV:  11    -0.143306394035E+03   -0.31283E-05   -0.38795E-05  8740   0.383E-02
   1 F= -.14330639E+03 E0= -.14330639E+03  d E =-.643751E-13
  in kB     100.70006   100.69892   101.04933    -0.05440     0.00377     0.10114
  external pressure =      100.82 kB  Pullay stress =        0.00 kB

S3 at 10 GPa, as DFT relaxed it:
C2221; a 6.553, b 11.345, c 9.617, α 90.0, β 90.0, γ 90.0
Rb 8c 0.540 0.223 0.469
Cu 4a 0.266 0.000 0.500
Cu 4a 0.126 0.000 0.000
Cu 8c 0.704 0.902 0.238
B 8c 0.793 0.140 0.251
O 8c 0.741 0.248 0.710
O 8c 0.307 0.053 0.325
O 8c 0.117 0.886 0.873
Rb has 6 O at 2.60–2.89 Å; Cu has 2 O at 1.78–1.82 Å; B has 3 O at 1.35–1.39 Å.

VASP's OSZICAR for S3 at 10 GPa, and the stress from its OUTCAR, to which the script adds a correction for the finite basis (the Pulay stress):
       N       E                     dE             d eps       ncg     rms          rms(c)
DAV:   1     0.269270799455E+04    0.26927E+04   -0.11281E+05  3864   0.181E+03
DAV:   2     0.590071710078E+02   -0.26337E+04   -0.24390E+04  5028   0.737E+02
DAV:   3    -0.357531890347E+03   -0.41654E+03   -0.39949E+03  6576   0.267E+02
DAV:   4    -0.386544679789E+03   -0.29013E+02   -0.28399E+02  6160   0.856E+01
DAV:   5    -0.388796809350E+03   -0.22521E+01   -0.22373E+01  6792   0.207E+01
DAV:   6    -0.389165161759E+03   -0.36835E+00   -0.36797E+00  7144   0.610E+00    0.118E+02
DAV:   7    -0.304837989895E+03    0.84327E+02   -0.36480E+01  4840   0.383E+01    0.386E+01
DAV:   8    -0.299081816702E+03    0.57562E+01   -0.70584E+00  7056   0.130E+01    0.409E+01
DAV:   9    -0.291396999254E+03    0.76848E+01   -0.71737E+00  6960   0.190E+01    0.381E+01
DAV:  10    -0.286741669492E+03    0.46553E+01   -0.13480E+01  7168   0.263E+01    0.292E+01
DAV:  11    -0.286857603612E+03   -0.11593E+00   -0.60071E+00  5360   0.189E+01    0.958E+00
DAV:  12    -0.287058980873E+03   -0.20138E+00   -0.16275E+00  7160   0.845E+00    0.110E+01
DAV:  13    -0.286693565205E+03    0.36542E+00   -0.12237E+00  5096   0.949E+00    0.140E+01
DAV:  14    -0.286721028336E+03   -0.27463E-01   -0.40609E-01  6304   0.390E+00    0.163E+01
DAV:  15    -0.286731342706E+03   -0.10314E-01   -0.45210E-02  5400   0.193E+00    0.162E+01
DAV:  16    -0.286732691915E+03   -0.13492E-02   -0.13565E-02  6896   0.592E-01    0.164E+01
DAV:  17    -0.286737454420E+03   -0.47625E-02   -0.18772E-01  7008   0.347E+00    0.511E+00
DAV:  18    -0.286720016071E+03    0.17438E-01   -0.47613E-02  5200   0.147E+00    0.228E+00
DAV:  19    -0.286714238673E+03    0.57774E-02   -0.26904E-02  6080   0.921E-01    0.216E+00
DAV:  20    -0.286714157281E+03    0.81392E-04   -0.21592E-03  6776   0.288E-01    0.964E-01
DAV:  21    -0.286713632516E+03    0.52476E-03   -0.22175E-03  6872   0.387E-01    0.575E-01
DAV:  22    -0.286713754307E+03   -0.12179E-03   -0.93118E-04  6384   0.181E-01    0.111E+00
DAV:  23    -0.286713719408E+03    0.34899E-04   -0.74590E-04  6880   0.225E-01    0.732E-01
DAV:  24    -0.286713561753E+03    0.15766E-03   -0.11769E-03  5592   0.294E-01    0.299E-01
DAV:  25    -0.286713596865E+03   -0.35112E-04   -0.37376E-04  6328   0.111E-01    0.329E-01
DAV:  26    -0.286713567554E+03    0.29310E-04   -0.56619E-05  4504   0.567E-02    0.230E-01
DAV:  27    -0.286713567650E+03   -0.95275E-07   -0.24005E-05  2960   0.458E-02
   1 F= -.28671357E+03 E0= -.28671357E+03  d E =-.243927E-18
  in kB      91.61487    92.15863    92.35675     0.00000     0.00000     0.00000
  external pressure =       92.04 kB  Pullay stress =        0.00 kB

Cu at 10 GPa, as DFT relaxed it:
Fm-3m; a 3.497, b 3.497, c 3.497, α 90.0, β 90.0, γ 90.0
Cu 4a 0.000 0.000 0.000
Cu has 12 neighbours at 2.47 Å.

VASP's OSZICAR for Cu at 10 GPa, and the stress from its OUTCAR, to which the script adds a correction for the finite basis (the Pulay stress):
       N       E                     dE             d eps       ncg     rms          rms(c)
DAV:   1    -0.105974120381E+02   -0.10597E+02   -0.58709E-01  6000   0.813E+00    0.301E+00
DAV:   2    -0.105478633445E+02    0.49549E-01   -0.83105E-01  7292   0.101E+01    0.140E+00
DAV:   3    -0.105288556982E+02    0.19008E-01   -0.12744E-01  7284   0.370E+00    0.835E-02
DAV:   4    -0.105292293145E+02   -0.37362E-03   -0.13079E-03  7216   0.234E-01    0.323E-02
DAV:   5    -0.105292383134E+02   -0.89989E-05   -0.18196E-05  6536   0.521E-02    0.191E-02
DAV:   6    -0.105292346448E+02    0.36686E-05   -0.22820E-05  7260   0.414E-02    0.140E-03
DAV:   7    -0.105292348163E+02   -0.17155E-06   -0.33118E-07  6488   0.451E-03
   1 F= -.10529235E+02 E0= -.10528461E+02  d E =-.154819E-02
  in kB      85.37435    85.37435    85.37435     0.00000     0.00000    -0.00000
  external pressure =       85.37 kB  Pullay stress =        0.00 kB

CuO at 10 GPa, as DFT relaxed it:
C2/c; a 4.565, b 3.339, c 5.091, α 90.0, β 99.0, γ 90.0
Cu 4d 0.250 0.250 0.500
O 4e 0.500 0.923 0.750
Cu has 4 O at 1.91–1.93 Å.

VASP's OSZICAR for CuO at 10 GPa, and the stress from its OUTCAR, to which the script adds a correction for the finite basis (the Pulay stress):
       N       E                     dE             d eps       ncg     rms          rms(c)
DAV:   1     0.434960142617E+03    0.43496E+03   -0.19732E+04 33256   0.156E+03
DAV:   2    -0.980869643249E+01   -0.44477E+03   -0.39619E+03 36088   0.572E+02
DAV:   3    -0.501000927012E+02   -0.40291E+02   -0.38512E+02 42972   0.199E+02
DAV:   4    -0.513020614661E+02   -0.12020E+01   -0.11974E+01 43152   0.439E+01
DAV:   5    -0.513520870457E+02   -0.50026E-01   -0.50017E-01 45862   0.848E+00
DAV:   6    -0.513535984448E+02   -0.15114E-02   -0.15114E-02 46066   0.121E+00    0.221E+01
DAV:   7    -0.358191451364E+02    0.15534E+02   -0.15125E+01 43070   0.735E+01    0.250E+01
DAV:   8    -0.357028785599E+02    0.11627E+00   -0.19473E+00 50842   0.144E+01    0.189E+01
DAV:   9    -0.355750104085E+02    0.12787E+00   -0.69053E-01 46286   0.115E+01    0.816E+00
DAV:  10    -0.356002536989E+02   -0.25243E-01   -0.22840E-01 65392   0.793E+00    0.217E+00
DAV:  11    -0.355821562989E+02    0.18097E-01   -0.37336E-02 50488   0.307E+00    0.119E+00
DAV:  12    -0.355705659060E+02    0.11590E-01   -0.30646E-02 61526   0.315E+00    0.391E-01
DAV:  13    -0.355711749000E+02   -0.60899E-03   -0.51219E-03 39286   0.896E-01    0.190E-01
DAV:  14    -0.355713555987E+02   -0.18070E-03   -0.36264E-04 54308   0.356E-01    0.827E-02
DAV:  15    -0.355714064738E+02   -0.50875E-04   -0.17090E-04 39452   0.137E-01    0.580E-02
DAV:  16    -0.355714013890E+02    0.50848E-05   -0.17922E-05 46366   0.171E-01    0.130E-02
DAV:  17    -0.355714035762E+02   -0.21872E-05   -0.90389E-06 38712   0.336E-02    0.701E-03
DAV:  18    -0.355714056963E+02   -0.21200E-05   -0.64043E-07 23128   0.147E-02    0.569E-03
DAV:  19    -0.355714051460E+02    0.55027E-06   -0.55125E-07 21816   0.101E-02
   1 F= -.35571405E+02 E0= -.35569116E+02  d E =-.457770E-02  mag=     1.8831
  in kB      86.20990    86.68384    86.18369     0.00000    -0.00000     0.13256
  external pressure =       86.36 kB  Pullay stress =        0.00 kB

RbBO2 at 10 GPa, as DFT relaxed it:
Immm; a 3.924, b 5.387, c 8.997, α 90.0, β 90.0, γ 90.0
Rb 4j 0.500 0.000 0.674
B 4e 0.749 0.000 0.000
O 4h 0.500 0.796 0.000
O 4i 0.500 0.500 0.621
Rb has 10 O at 2.70–3.14 Å; B has 4 O at 1.47 Å.

VASP's OSZICAR for RbBO2 at 10 GPa, and the stress from its OUTCAR, to which the script adds a correction for the finite basis (the Pulay stress):
       N       E                     dE             d eps       ncg     rms          rms(c)
DAV:   1    -0.884237622806E+02   -0.88424E+02   -0.13768E+00  5592   0.136E+01    0.678E+00
DAV:   2    -0.884308677938E+02   -0.71055E-02   -0.87626E-02  8304   0.200E+00    0.577E+00
DAV:   3    -0.884327557789E+02   -0.18880E-02   -0.18594E-02  7632   0.106E+00    0.515E+00
DAV:   4    -0.884316290960E+02    0.11267E-02   -0.60864E-03  7432   0.683E-01    0.114E+00
DAV:   5    -0.884317167162E+02   -0.87620E-04   -0.38679E-04  6480   0.160E-01    0.251E-01
DAV:   6    -0.884317230313E+02   -0.63151E-05   -0.51643E-05  8224   0.462E-02    0.957E-02
DAV:   7    -0.884317257729E+02   -0.27416E-05   -0.42370E-06  4680   0.206E-02    0.421E-02
DAV:   8    -0.884317261638E+02   -0.39095E-06   -0.11947E-06  3440   0.124E-02
   1 F= -.88431726E+02 E0= -.88431726E+02  d E =-.207184E-25
  in kB      98.54929    98.24472    98.27695     0.00000     0.00000     0.00000
  external pressure =       98.36 kB  Pullay stress =        0.00 kB
